# Thermoelectric transport: ErAs3O9, polymorph S6

The nominal charges in ErAs3O9 are Er +3, As +5 and O -2.

Seebeck coefficient from the bands alone at 300 K, by net doping, for S6 with a gap of 4.14 eV, in μV/K (VASP, r²SCAN without spin–orbit coupling; BoltzTraP2; ± is the largest change with a tenth of the k-points left out)
| State | Carriers | 10¹⁸ per cm³ | 10¹⁹ | 10²⁰ | 10¹⁹, with the rate following the density of states |
| --- | --- | --- | --- | --- | --- |
| S6 | holes (too heavy for band transport) | +774 | +576 ± 2 | +377 | +572 |
| S6 | electrons | −399 | −209 ± 1 | −68 | −163 |

No power factor or zT
Neither is given for holes and electrons, since their scattering wasn't calculated.
